# A molecule's splitting by DFT for F1-1: CoRe6Au

Its self-consistent runs, the preliminary ones and those for corrections included. Energies and band edges depend on the cutoff and k-points, and different programs and functionals share no zero. A gap that is reported also takes in k-points off these meshes
| Program | Functional | Cutoff (eV) | Cell | Å³/atom | k-points | Energy (eV) | Band edges on its mesh (eV) | Pressure (GPa) | Largest force (eV/Å) |
| --- | --- | --- | --- | --- | --- | --- | --- | --- | --- |
| Our DFT code | r2scan | 500 | Re12Co2Au2 | 14.180 | 16 | −167158.72642 |  | 2.413 | 0.0565 |
| Our DFT code | r2scan | 500 | Re12Co2Au2 | 14.286 | 42 | −167158.78756 |  | 0.018 | 0.0060 |
| Our DFT code | r2scan | 500 | Re12Co2Au2 | 14.286 | 80 | −167158.78205 |  | 0.053 | 0.0338 |
| Our DFT code | r2scan | 500 | Au2Re12Co2 | 33.729 | 20 | −167151.96943 |  | −1.978 | 0.0169 |
| Our DFT code | r2scan | 500 | O1C1 | 975.000 | 1 | −818.32695 | −9.3630 −1.5570 | 0.000 | 0.0059 |
| Our DFT code | r2scan | 500 | Au4Re24Co4C1O1 | 31.745 | 10 | −335122.35645 |  | −1.804 | 0.8421 |
| Our DFT code | r2scan | 500 | Au4Re24Co4 | 33.729 | 7 | −334303.96517 |  | −1.988 | 0.0489 |
| Our DFT code | r2scan | 500 | Au4Re24Co4C1O1 | 31.745 | 10 | −335122.23349 |  | −1.314 | 1.0840 |
| Our DFT code | r2scan | 500 | Au4Re24Co4C1O1 | 31.745 | 10 | −335122.46832 |  | −1.452 | 0.2549 |
| Our DFT code | r2scan | 500 | Au4Re24Co4C1O1 | 31.745 | 10 | −335122.47380 |  | −1.420 | 0.1943 |
| Our DFT code | r2scan | 500 | Au4Re24Co4C1O1 | 31.745 | 10 | −335122.47382 |  | −1.408 | 0.2044 |
| Our DFT code | r2scan | 500 | Au4Re24Co4C1O1 | 31.745 | 10 | −335122.47446 |  | −1.412 | 0.2024 |
| Our DFT code | r2scan | 500 | Au4Re24Co4C1O1 | 31.745 | 10 | −335122.59486 |  | −1.193 | 1.1229 |
| Our DFT code | r2scan | 500 | Au4Re24Co4C1O1 | 31.745 | 10 | −335122.36421 |  | −0.885 | 0.2815 |
| Our DFT code | r2scan | 500 | Au4Re24Co4C1O1 | 31.745 | 10 | −335122.37406 |  | −1.242 | 0.2572 |
| Our DFT code | r2scan | 500 | Au4Re24Co4C1O1 | 31.745 | 10 | −335122.38284 |  | −1.222 | 0.2337 |
| Our DFT code | r2scan | 500 | Au4Re24Co4C1O1 | 31.745 | 10 | −335122.37922 |  | −1.148 | 0.2116 |
| Our DFT code | r2scan | 500 | Au4Re24Co4C1O1 | 31.745 | 10 | −335122.38489 |  | −1.147 | 0.2038 |
| Our DFT code | r2scan | 500 | Au4Re24Co4C1O1 | 31.745 | 10 | −335122.38415 |  | −1.196 | 0.2325 |
| Our DFT code | r2scan | 500 | Au4Re24Co4C1O1 | 31.745 | 10 | −335122.38557 |  | −1.182 | 0.2214 |
| Our DFT code | r2scan | 500 | Au4Re24Co4C1O1 | 31.745 | 10 | −335122.45535 |  | −1.046 | 0.6860 |
| Our DFT code | r2scan | 500 | Au4Re24Co4C1O1 | 31.745 | 10 | −335122.39437 |  | −1.053 | 1.1099 |
| Our DFT code | r2scan | 500 | Au4Re24Co4C1O1 | 31.745 | 10 | −335122.37920 |  | −0.944 | 1.0383 |
| Our DFT code | r2scan | 500 | Au4Re24Co4C1O1 | 31.745 | 10 | −335122.45509 |  | −0.810 | 1.6493 |
| Our DFT code | r2scan | 500 | Au4Re24Co4C1O1 | 31.745 | 10 | −335122.31826 |  | −2.055 | 1.0618 |
| Our DFT code | r2scan | 500 | Au4Re24Co4C1O1 | 31.745 | 10 | −335122.30057 |  | −2.001 | 1.0730 |
| Our DFT code | r2scan | 500 | Au4Re24Co4C1O1 | 31.745 | 10 | −335122.39765 |  | −2.161 | 0.2719 |
| Our DFT code | r2scan | 500 | Au4Re24Co4C1O1 | 31.745 | 10 | −335122.56521 |  | −2.528 | 0.3966 |
| Our DFT code | r2scan | 500 | Au4Re24Co4C1O1 | 31.745 | 10 | −335122.90474 |  | −3.072 | 1.1576 |
| Our DFT code | r2scan | 500 | Au4Re24Co4C1O1 | 31.745 | 10 | −335123.73336 |  | −2.706 | 1.1677 |
| Our DFT code | r2scan | 500 | Au4Re24Co4C1O1 | 31.745 | 10 | −335123.87914 |  | −2.016 | 0.9946 |
| Our DFT code | r2scan | 500 | Au4Re24Co4C1O1 | 31.745 | 10 | −335123.88382 |  | −2.002 | 0.7932 |
| Our DFT code | r2scan | 500 | Au4Re24Co4C1O1 | 31.745 | 10 | −335123.86554 |  | −2.017 | 0.8386 |
| Our DFT code | r2scan | 500 | Au4Re24Co4C1O1 | 31.745 | 10 | −335123.81962 |  | −1.968 | 0.7833 |
| Our DFT code | r2scan | 500 | Au4Re24Co4C1O1 | 31.745 | 10 | −335123.70374 |  | −1.820 | 0.4771 |
| Our DFT code | r2scan | 500 | Au4Re24Co4C1O1 | 31.745 | 10 | −335123.44112 |  | −1.775 | 0.6417 |
| Our DFT code | r2scan | 500 | Au4Re24Co4C1O1 | 31.745 | 10 | −335123.42347 |  | −2.012 | 0.4818 |
| Our DFT code | r2scan | 500 | Au4Re24Co4C1O1 | 31.745 | 10 | −335123.61497 |  | −1.899 | 1.1400 |
| Our DFT code | r2scan | 500 | Au4Re24Co4C1O1 | 31.745 | 7 | −335123.84758 |  | −1.988 | 0.7568 |
| Our DFT code | r2scan | 500 | Au4Re24Co4C1O1 | 31.745 | 7 | −335123.62773 |  | −1.900 | 1.1700 |
| Our DFT code | r2scan | 500 | Au4Re24Co4C1O1 | 31.745 | 7 | −335123.46493 |  | −1.849 | 0.5619 |
| Our DFT code | r2scan | 500 | Au4Re24Co4C1O1 | 31.745 | 7 | −335123.95430 |  | −1.917 | 0.0870 |
| Our DFT code | r2scan | 500 | Au4Re24Co4C1O1 | 31.745 | 7 | −335123.40554 |  | −1.529 | 0.2069 |
| Our DFT code | r2scan | 500 | Au4Re24Co4C1O1 | 31.745 | 20 | −335122.45364 |  | −1.403 | 0.1817 |
| Our DFT code | r2scan | 500 | Au4Re24Co4 | 33.729 | 13 | −334303.90399 |  | −1.963 | 0.0158 |
| Our DFT code | r2scan | 500 | Au4Re24Co4C1O1 | 31.745 | 13 | −335123.91238 |  | −1.901 | 0.0889 |
| Our DFT code | r2scan | 500 | Au4Re24Co4C1O1 | 31.745 | 13 | −335123.39477 |  | −1.518 | 0.2025 |
